# The study of a defect for S2: KLuBr4

Its self-consistent runs, the preliminary ones and those for corrections included. Energies and band edges depend on the cutoff and k-points, and different programs and functionals share no zero. A gap that is reported also takes in k-points off these meshes
| Program | Functional | Cutoff (eV) | Cell | Å³/atom | k-points | Energy (eV) | Band edges on its mesh (eV) | Pressure (GPa) | Largest force (eV/Å) |
| --- | --- | --- | --- | --- | --- | --- | --- | --- | --- |
| Our DFT code | r2scan+rvv10 | 500 | K4Lu4Br16 | 33.691 | 6 | −109843.32368 | 2.3522 7.0480 | −0.185 | 0.0515 |
| Our DFT code | r2scan+rvv10 | 500 | K4Lu4Br16 | 33.539 | 6 | −109843.32695 | 2.3945 7.0970 | 0.005 | 0.0060 |
| Our DFT code | r2scan+rvv10 | 500 | K4Lu4Br16 | 33.539 | 21 | −109843.32723 | 2.3945 7.0886 | 0.005 | 0.0061 |
| Our DFT code | r2scan (the frozen core as stored) | 500 | K4Lu4Br16 | 33.539 | 6 | −109880.01508 | 2.4020 7.1315 | 0.658 | 0.0171 |
| Our DFT code | r2scan (the frozen core as stored) | 500 | K4Lu4Br16 | 33.539 | 21 | −109880.01533 | 2.4020 7.1241 | 0.658 | 0.0171 |
| Our DFT code | r2scan (the frozen core as stored) | 500 | K4Lu4Br16 | 33.539 | 21 | −109880.01533 | 2.4020 7.1241 |  |  |
| Our DFT code | hse06 (the frozen core as stored) | 500 | K4Lu4Br16 | 33.539 | 4 | −109690.79692 | 1.9533 7.4800 |  |  |
| Our DFT code | r2scan (the frozen core as stored) | 500 | K4Lu4Br16 | 33.539 | 12 | −109880.01532 | 2.4020 7.1237 | 0.658 | 0.0171 |
| VASP | r2scan | 330 | K4Lu4Br16 | 33.539 | 12 | −437.77863 |  | 0.811 | 0.0278 |
| VASP | r2scan+rvv10 | 330 | K4Lu4Br16 | 33.539 | 12 | −430.15489 |  | 0.212 | 0.0405 |
| Our DFT code | r2scan | 500 | K4Lu4Br16 | 33.539 | 6 | −109880.01983 | 2.4073 7.1351 | 0.676 | 0.0160 |
| Our DFT code | r2scan | 500 | K4Lu4Br16 | 33.539 | 21 | −109880.02009 | 2.4073 7.1277 | 0.676 | 0.0160 |
| Our DFT code | r2scan | 500 | K4Lu4Br16 | 33.539 | 6 | −109880.01983 | 2.4073 7.1351 |  |  |
| Our DFT code | r2scan | 500 | K4Lu4Br16 | 33.539 | 7 | −109880.01983 | 2.4073 7.1350 |  |  |
| VASP | r2scan+rvv10 | 330 | K1 | 76.265 | 35 | −5.71402 |  | −0.085 | 0.0000 |
| VASP | r2scan+rvv10 | 330 | Lu2 | 28.982 | 95 | −74.58813 |  | −0.644 | 0.0000 |
| Our DFT code | r2scan+rvv10 (spin) | 500 | Lu2Br6 | 36.146 | 14 | −46247.11434 | 1.7738 6.4615 | −0.588 | 0.0665 |
| Our DFT code | r2scan+rvv10 | 500 | Lu2Br6 | 32.481 | 10 | −46247.20155 | 3.0421 7.4680 | 0.110 | 0.0125 |
| Our DFT code | r2scan+rvv10 | 500 | Lu2Br6 | 32.677 | 10 | −46247.20200 | 2.9685 7.4154 | 0.001 | 0.0007 |
| Our DFT code | r2scan+rvv10 | 500 | Lu2Br6 | 32.677 | 55 | −46247.20237 | 2.9685 7.2463 | 0.001 | 0.0007 |
| Our DFT code | r2scan+rvv10 (spin) | 500 | K8Lu4Br20 | 30.906 | 6 | −127192.64953 | 3.0545 7.8544 | −0.629 | 0.0583 |
| Our DFT code | r2scan+rvv10 | 500 | K8Lu4Br20 | 29.704 | 5 | −127192.74566 | 3.4355 8.2111 | 0.077 | 0.0270 |
| Our DFT code | r2scan+rvv10 | 500 | K8Lu4Br20 | 29.704 | 16 | −127192.74663 | 3.4354 8.2035 | 0.077 | 0.0267 |
| Our DFT code | r2scan+rvv10 (spin) | 500 | K4Br12 | 33.009 | 10 | −39681.20684 | 1.5678 3.9911 | −0.640 | 0.0572 |
| Our DFT code | r2scan+rvv10 | 500 | K4Br12 | 31.429 | 6 | −39681.26443 | 2.0163 4.3978 | 0.055 | 0.0139 |
| Our DFT code | r2scan+rvv10 | 500 | K4Br12 | 31.429 | 24 | −39681.26421 | 2.0163 4.4145 | 0.055 | 0.0136 |

Its other runs
| Program | Run | Functional | Cutoff or basis | Atoms | k-mesh | Charge | Energy (eV) | Levels round the gap (eV) |
| --- | --- | --- | --- | --- | --- | --- | --- | --- |
| VASP | supercell | pbesol | 300 eV | 48 | one point |  | −193.94926 | −1.447 −1.391 2.869 2.901 |
| VASP | supercell | pbesol | 300 eV | 47 | one point | +1 | −190.65710 | −1.446 −1.424 2.432 2.580 |
| VASP | supercell | pbesol | 300 eV | 47 | one point | +1 | −190.19750 | −1.426 −1.387 2.408 2.640 |
| VASP | supercell | pbesol | 300 eV | 47 | one point | +1 | −190.15855 | −1.429 −1.387 2.322 2.682 |
| VASP | supercell | pbesol | 300 eV | 47 | one point | -1 | −185.54907 | −1.495 2.459 2.654 2.745 |
| VASP | supercell | pbesol | 300 eV | 47 | one point | -1 | −185.46460 | −1.436 2.586 2.598 2.828 |
| VASP | supercell | pbesol | 300 eV | 47 | one point |  | −188.36420 | −1.321 2.107 2.688 2.765; −1.440 −1.316 2.688 2.765 |
| VASP | supercell | pbesol | 300 eV | 47 | one point |  | −188.36551 | −1.312 2.119 2.680 2.760; −1.432 −1.307 2.680 2.761 |
| VASP | supercell | r2scan+rvv10 | 330 eV | 48 | one point |  | −860.31187 | −1.740 −1.681 3.088 3.111 |
| VASP | supercell | r2scan+rvv10 | 330 eV | 47 | one point | +1 | −845.24921 | −1.718 −1.692 2.600 2.766 |
| VASP | supercell | r2scan+rvv10 | 330 eV | 47 | one point | -1 | −839.93503 | −1.446 2.712 2.745 2.886 |
| VASP | supercell | r2scan+rvv10 | 330 eV | 47 | one point |  | −842.97582 | −1.579 1.772 2.886 2.956; −1.686 −1.573 2.886 2.958 |
| VASP | supercell | pbesol | 300 eV | 48 | one point |  | −193.94596 | −1.446 −1.393 2.872 2.887 |
| VASP | supercell | r2scan+rvv10 | 330 eV | 47 | one point | +1 | −844.32910 | −1.559 −1.520 1.082 2.060 |
